# Inelastic neutron scattering: Sn4B6Pb5O18, polymorph S98

The nominal charges in Sn4B6Pb5O18 are Sn +2, B +3, Pb +2 and O -2.

Inelastic neutron scattering of polymorph S98: peaks of a powder's coherent one-phonon spectrum at 20 K, from the learned potential's phonons, averaged over Q from 2 to 10 1/Å
A peak is a bin, 1.29 meV wide, that stands over three combined standard errors above the dip between it and any higher one. The search starts after the first bin that lies wholly above 0.1 THz, and at most the ten highest are listed. The spectrum is highest at 1.9 meV, with S = 0.3703 ±0.0077, but that bin doesn't pass this test, so the table omits it.
| Energy (meV) | THz | S (fm² per meV and atom) | Standard error of S over ten batches of directions |
| --- | --- | --- | --- |
| 16.2 | 3.91 | 0.1207 | ±0.0010 |
| 25.2 | 6.09 | 0.0480 | ±0.0012 |
| 32.9 | 7.97 | 0.0211 | ±0.0004 |
| 35.5 | 8.59 | 0.0393 | ±0.0007 |
| 38.1 | 9.22 | 0.0367 | ±0.0006 |
| 43.3 | 10.47 | 0.0298 | ±0.0006 |
| 47.2 | 11.40 | 0.0246 | ±0.0004 |
| 78.2 | 18.90 | 0.0303 | ±0.0007 |
| 91.1 | 22.03 | 0.0379 | ±0.0008 |
| 116.9 | 28.27 | 0.0286 | ±0.0006 |

Limits and warnings
The bars cover the sampling alone. Incoherent scattering, absorption, scattering by several phonons and the modes' widths are left out, as is which Q and E an instrument can reach.
With the force constants interpolated between the supercell's own wave vectors, S98 has imaginary modes down to 0.16i THz, which are left out of any sum that meets them. At q = (0, 1/8, 1/8) in the conventional cell's reciprocal axes, interpolation gives 0.16i THz, and a supercell that holds that wave vector gives 0.17 THz. So that mode is an artefact of the interpolation.
In S98 61% of the rms force at 600 K isn't harmonic, so its values at that temperature and above are rough.
For O in S98 46% of the rms force isn't harmonic at 300 K, so that element's motion is rough from there.
No separate long-range electric term is added to the phonons, so the splitting of longitudinal from transverse optical modes is missing at Γ and rough near it.
Neutrons are strongly absorbed by natural B, and that absorption is left out.

Wall time and hardware
The phonons, the pair distributions and the neutron spectra together, in the learned potential, for S98 (33 atoms in the cell): 51 s on one H100 and 20 CPU cores, both shared with up to five other calculations.
